# A search under pressure: TaVAu2O6

DFT here is VASP in r²SCAN+rVV10.

S37 at 5 GPa, as DFT relaxed it:
Pna21; a 5.702, b 17.070, c 4.952, α 90.0, β 90.0, γ 90.0
Ta 4a 0.920 0.317 0.300
V 4a 0.941 0.822 0.303
Au 4a 0.365 0.007 0.650
Au 4a 0.369 0.504 0.648
O 4a 0.376 0.890 0.679
O 4a 0.139 0.881 0.180
O 4a 0.623 0.258 0.477
O 4a 0.330 0.124 0.623
O 4a 0.359 0.627 0.605
O 4a 0.118 0.748 0.465
Ta has 6 O at 1.81–2.16 Å; V has 3 O at 1.63–1.81 Å, not counting any longer bonds; Au has 2 O at 1.99–2.12 Å.
These counts stop at a tight bond cutoff, and leave out longer V–O bonds that the coordinates give.

VASP's OSZICAR for S37 at 5 GPa, and the stress from its OUTCAR, to which the script adds a correction for the finite basis (the Pulay stress):
       N       E                     dE             d eps       ncg     rms          rms(c)
DAV:   1    -0.898889715042E+03   -0.89889E+03   -0.31089E+01 16088   0.105E+02    0.730E+01
DAV:   2    -0.893589039038E+03    0.53007E+01   -0.36222E+01 16704   0.971E+01    0.708E+01
DAV:   3    -0.887670390027E+03    0.59186E+01   -0.40118E+01 14520   0.173E+02    0.457E+01
DAV:   4    -0.878205967528E+03    0.94644E+01   -0.85756E+00 16368   0.361E+01    0.941E+00
DAV:   5    -0.877515719094E+03    0.69025E+00   -0.21618E+00 16496   0.147E+01    0.596E+00
DAV:   6    -0.877453667129E+03    0.62052E-01   -0.54542E-01 17248   0.920E+00    0.354E+00
DAV:   7    -0.877594042096E+03   -0.14037E+00   -0.31204E-01 16032   0.126E+01    0.495E+00
DAV:   8    -0.877517571732E+03    0.76470E-01   -0.61969E-02 17440   0.276E+00    0.364E+00
DAV:   9    -0.877419484484E+03    0.98087E-01   -0.71218E-02 13240   0.656E+00    0.121E+00
DAV:  10    -0.877425359008E+03   -0.58745E-02   -0.49645E-02 17264   0.184E+00    0.470E-01
DAV:  11    -0.877425240916E+03    0.11809E-03   -0.52627E-03 16200   0.601E-01    0.356E-01
DAV:  12    -0.877425235965E+03    0.49510E-05   -0.89078E-04 15536   0.170E-01    0.233E-01
DAV:  13    -0.877426650234E+03   -0.14143E-02   -0.78906E-04 12032   0.708E-01    0.502E-01
DAV:  14    -0.877425483092E+03    0.11671E-02   -0.53427E-04 13928   0.389E-01    0.189E-01
DAV:  15    -0.877425371074E+03    0.11202E-03   -0.27731E-04 14672   0.137E-01    0.145E-01
DAV:  16    -0.877425345183E+03    0.25891E-04   -0.14599E-05  7384   0.437E-02    0.131E-01
DAV:  17    -0.877425220657E+03    0.12453E-03   -0.40151E-05  8096   0.151E-01    0.446E-02
DAV:  18    -0.877425225531E+03   -0.48737E-05   -0.19309E-04 13512   0.642E-02    0.328E-02
DAV:  19    -0.877425225384E+03    0.14714E-06   -0.89913E-06  6264   0.354E-02
   1 F= -.87742523E+03 E0= -.87742523E+03  d E =-.128976E-30
  in kB      44.97393    42.80302    45.16619     0.00000     0.00000     0.00000
  external pressure =       44.31 kB  Pullay stress =        0.00 kB

S39 at 5 GPa, as DFT relaxed it:
P21; a 5.677, b 4.978, c 8.531, α 90.0, β 91.1, γ 90.0
Ta 2a 0.416 0.966 0.135
V 2a 0.057 0.458 0.143
Au 2a 0.365 0.617 0.485
Au 2a 0.869 0.619 0.504
O 2a 0.140 0.085 0.741
O 2a 0.380 0.590 0.716
O 2a 0.628 0.800 0.990
O 2a 0.116 0.797 0.011
O 2a 0.327 0.642 0.249
O 2a 0.137 0.161 0.248
Ta has 6 O at 1.81–2.16 Å; V has 3 O at 1.64–1.81 Å, not counting any longer bonds; Au has 2 O at 1.98–2.13 Å.
These counts stop at a tight bond cutoff, and leave out longer V–O bonds that the coordinates give.

VASP's OSZICAR for S39 at 5 GPa, and the stress from its OUTCAR, to which the script adds a correction for the finite basis (the Pulay stress):
       N       E                     dE             d eps       ncg     rms          rms(c)
DAV:   1    -0.438789757733E+03   -0.43879E+03   -0.57753E+00  9216   0.238E+01    0.500E+01
DAV:   2    -0.438725888941E+03    0.63869E-01   -0.50735E-01 10072   0.124E+01    0.351E+01
DAV:   3    -0.440910144900E+03   -0.21843E+01   -0.58159E+00  9328   0.415E+01    0.120E+01
DAV:   4    -0.438659982050E+03    0.22502E+01   -0.14599E+00  9192   0.274E+01    0.310E+00
DAV:   5    -0.438684266083E+03   -0.24284E-01   -0.32953E-01  9928   0.581E+00    0.170E+00
DAV:   6    -0.438683405086E+03    0.86100E-03   -0.39571E-02  9848   0.238E+00    0.626E-01
DAV:   7    -0.438683201926E+03    0.20316E-03   -0.53120E-03 10432   0.865E-01    0.558E-01
DAV:   8    -0.438683237285E+03   -0.35359E-04   -0.39703E-03  9520   0.938E-01    0.249E-01
DAV:   9    -0.438683012680E+03    0.22460E-03   -0.88288E-04 10376   0.296E-01    0.137E-01
DAV:  10    -0.438682986251E+03    0.26429E-04   -0.19085E-04  9072   0.145E-01    0.714E-02
DAV:  11    -0.438682976001E+03    0.10251E-04   -0.93639E-05  5640   0.151E-01    0.220E-02
DAV:  12    -0.438682971072E+03    0.49288E-05   -0.20098E-05  4528   0.764E-02
   1 F= -.43868297E+03 E0= -.43868297E+03  d E =-.393941E-33
  in kB      46.11350    44.76314    44.25287     0.00000     0.00000    -0.43448
  external pressure =       45.04 kB  Pullay stress =        0.00 kB

S95 at 5 GPa, as DFT relaxed it:
C2; a 17.398, b 4.950, c 5.697, α 90.0, β 102.0, γ 90.0
Ta 4c 0.181 0.250 0.543
V 4c 0.179 0.745 0.903
Au 4c 0.490 0.589 0.242
Au 2a 0.000 0.589 0.000
Au 2b 0.000 0.591 0.500
O 4c 0.372 0.552 0.204
O 4c 0.378 0.069 0.394
O 4c 0.256 0.918 0.119
O 4c 0.244 0.914 0.620
O 4c 0.124 0.623 0.075
O 4c 0.393 0.625 0.705
Ta has 6 O at 1.81–2.17 Å; V has 3 O at 1.63–1.83 Å, not counting any longer bonds; Au has 2 O at 2.00–2.11 Å.
These counts stop at a tight bond cutoff, and leave out longer V–O bonds that the coordinates give.

VASP's OSZICAR for S95 at 5 GPa, and the stress from its OUTCAR, to which the script adds a correction for the finite basis (the Pulay stress):
       N       E                     dE             d eps       ncg     rms          rms(c)
DAV:   1    -0.438828232686E+03   -0.43883E+03   -0.67135E+00 13916   0.261E+01    0.484E+01
DAV:   2    -0.438777523911E+03    0.50709E-01   -0.95116E-01 13828   0.196E+01    0.351E+01
DAV:   3    -0.442260210222E+03   -0.34827E+01   -0.10486E+01 14172   0.579E+01    0.154E+01
DAV:   4    -0.438589238179E+03    0.36710E+01   -0.25887E+00 13764   0.375E+01    0.226E+00
DAV:   5    -0.438622482849E+03   -0.33245E-01   -0.34285E-01 14436   0.552E+00    0.141E+00
DAV:   6    -0.438622992529E+03   -0.50968E-03   -0.64286E-02 15108   0.255E+00    0.106E+00
DAV:   7    -0.438624185541E+03   -0.11930E-02   -0.12563E-02 13908   0.161E+00    0.527E-01
DAV:   8    -0.438623136427E+03    0.10491E-02   -0.22307E-03 15132   0.480E-01    0.340E-01
DAV:   9    -0.438622882039E+03    0.25439E-03   -0.14811E-03 14740   0.371E-01    0.108E-01
DAV:  10    -0.438622911763E+03   -0.29723E-04   -0.35518E-04 13612   0.182E-01    0.986E-02
DAV:  11    -0.438622915070E+03   -0.33078E-05   -0.14834E-05  7028   0.467E-02
   1 F= -.43862292E+03 E0= -.43862292E+03  d E =-.389072E-19
  in kB      43.42325    44.20738    44.74687     0.00000    -0.00000    -0.28727
  external pressure =       44.13 kB  Pullay stress =        0.00 kB

Au at 5 GPa, as DFT relaxed it:
Fm-3m; a 4.064, b 4.064, c 4.064, α 90.0, β 90.0, γ 90.0
Au 4b 0.500 0.000 0.000
Au has 12 neighbours at 2.87 Å.

VASP's OSZICAR for Au at 5 GPa, and the stress from its OUTCAR, to which the script adds a correction for the finite basis (the Pulay stress):
       N       E                     dE             d eps       ncg     rms          rms(c)
DAV:   1    -0.494329530486E+02   -0.49433E+02   -0.59510E-01  8040   0.126E+01    0.528E+00
DAV:   2    -0.494201887849E+02    0.12764E-01   -0.84858E-03  7920   0.176E+00    0.349E+00
DAV:   3    -0.494195471719E+02    0.64161E-03   -0.33742E-03  7928   0.841E-01    0.624E-01
DAV:   4    -0.494194254051E+02    0.12177E-03   -0.28047E-04  7376   0.450E-01    0.304E-02
DAV:   5    -0.494194350390E+02   -0.96339E-05   -0.14398E-05  6760   0.379E-02    0.184E-02
DAV:   6    -0.494194372263E+02   -0.21873E-05   -0.35149E-07  6280   0.139E-02    0.121E-03
DAV:   7    -0.494194372971E+02   -0.70846E-07   -0.77742E-08  3816   0.277E-03
   1 F= -.49419437E+02 E0= -.49418959E+02  d E =-.955955E-03
  in kB      51.37829    51.37829    51.37829     0.00000     0.00000     0.00000
  external pressure =       51.38 kB  Pullay stress =        0.00 kB

Au2O3 at 5 GPa, as DFT relaxed it:
Fdd2; a 10.515, b 12.780, c 3.710, α 90.0, β 90.0, γ 90.0
Au 16b 0.132 0.454 0.246
O 8a 0.000 0.000 0.080
O 16b 0.231 0.082 0.871
Au has 4 O at 1.95–2.05 Å.

VASP's OSZICAR for Au2O3 at 5 GPa, and the stress from its OUTCAR, to which the script adds a correction for the finite basis (the Pulay stress):
       N       E                     dE             d eps       ncg     rms          rms(c)
DAV:   1    -0.233858031309E+03   -0.23386E+03   -0.29790E+00 17380   0.206E+01    0.781E+00
DAV:   2    -0.233842567609E+03    0.15464E-01   -0.16145E-01 18996   0.690E+00    0.609E+00
DAV:   3    -0.233844890567E+03   -0.23230E-02   -0.33969E-02 17812   0.391E+00    0.238E+00
DAV:   4    -0.233836761401E+03    0.81292E-02   -0.84106E-03 18796   0.203E+00    0.411E-01
DAV:   5    -0.233837025485E+03   -0.26408E-03   -0.35336E-03 17572   0.403E-01    0.102E-01
DAV:   6    -0.233836989928E+03    0.35557E-04   -0.14131E-04 16428   0.167E-01    0.608E-02
DAV:   7    -0.233836999732E+03   -0.98041E-05   -0.34647E-05 13412   0.548E-02    0.137E-02
DAV:   8    -0.233837001421E+03   -0.16889E-05   -0.48465E-06  7428   0.434E-02
   1 F= -.23383700E+03 E0= -.23383700E+03  d E =-.143695E-14
  in kB      47.34147    47.38272    46.92204     0.00000     0.00000     0.00000
  external pressure =       47.22 kB  Pullay stress =        0.00 kB

V2O5 at 5 GPa, as DFT relaxed it:
P21/m; a 6.168, b 3.538, c 6.617, α 90.0, β 90.8, γ 90.0
V 2e 0.242 0.750 0.703
V 2e 0.695 0.750 0.899
O 2e 0.241 0.250 0.792
O 2e 0.539 0.750 0.680
O 2e 0.945 0.750 0.825
O 2e 0.644 0.250 0.967
O 2e 0.168 0.750 0.477
V has 4 O at 1.56–1.86 Å.
These counts stop at a tight bond cutoff, and leave out longer V–O bonds that the coordinates give.

VASP's OSZICAR for V2O5 at 5 GPa, and the stress from its OUTCAR, to which the script adds a correction for the finite basis (the Pulay stress):
       N       E                     dE             d eps       ncg     rms          rms(c)
DAV:   1    -0.157058941557E+03   -0.15706E+03   -0.41102E+00 10754   0.447E+01    0.892E+00
DAV:   2    -0.157893341131E+03   -0.83440E+00   -0.56041E+00 11408   0.698E+01    0.140E+01
DAV:   3    -0.155727766283E+03    0.21656E+01   -0.16664E+00 11328   0.492E+01    0.120E+00
DAV:   4    -0.155729700601E+03   -0.19343E-02   -0.33943E-01 11544   0.469E+00    0.980E-01
DAV:   5    -0.155718163095E+03    0.11538E-01   -0.21650E-02 11336   0.345E+00    0.335E-01
DAV:   6    -0.155721261976E+03   -0.30989E-02   -0.87907E-03 11496   0.199E+00    0.482E-01
DAV:   7    -0.155719773178E+03    0.14888E-02   -0.14712E-03 11416   0.923E-01    0.340E-01
DAV:   8    -0.155718417160E+03    0.13560E-02   -0.14021E-03 11456   0.931E-01    0.934E-02
DAV:   9    -0.155718392920E+03    0.24241E-04   -0.37222E-04 11568   0.214E-01    0.359E-02
DAV:  10    -0.155718377917E+03    0.15003E-04   -0.34567E-05  8464   0.120E-01    0.830E-03
DAV:  11    -0.155718377955E+03   -0.38348E-07   -0.10812E-05  5928   0.497E-02
   1 F= -.15571838E+03 E0= -.15571838E+03  d E =-.150339E-17
  in kB      39.26122    38.76655    39.13072     0.00000     0.00000     0.17896
  external pressure =       39.05 kB  Pullay stress =        0.00 kB

Ta2O5 at 5 GPa, as DFT relaxed it:
C2/c; a 12.697, b 4.792, c 5.453, α 90.0, β 105.5, γ 90.0
Ta 8f 0.138 0.245 0.258
O 8f 0.294 0.424 0.372
O 4e 0.000 0.914 0.750
O 8f 0.394 0.937 0.546
Ta has 6 O at 1.84–2.13 Å.

VASP's OSZICAR for Ta2O5 at 5 GPa, and the stress from its OUTCAR, to which the script adds a correction for the finite basis (the Pulay stress):
       N       E                     dE             d eps       ncg     rms          rms(c)
DAV:   1    -0.304396431086E+03   -0.30440E+03   -0.48446E+00 10076   0.174E+01    0.829E+01
DAV:   2    -0.304305430244E+03    0.91001E-01   -0.34115E-01 11676   0.550E+00    0.508E+01
DAV:   3    -0.304311069541E+03   -0.56393E-02   -0.47390E-02 11796   0.236E+00    0.370E+00
DAV:   4    -0.304308141724E+03    0.29278E-02   -0.73561E-03 12260   0.841E-01    0.675E-01
DAV:   5    -0.304308272037E+03   -0.13031E-03   -0.14535E-03 11148   0.243E-01    0.569E-01
DAV:   6    -0.304308237437E+03    0.34600E-04   -0.10981E-04 10956   0.134E-01    0.672E-02
DAV:   7    -0.304308238857E+03   -0.14197E-05   -0.19454E-05  7636   0.273E-02
   1 F= -.30430824E+03 E0= -.30430824E+03  d E =-.102434E-15
  in kB      47.22769    47.34973    47.15713     0.00000     0.00000     0.01616
  external pressure =       47.24 kB  Pullay stress =        0.00 kB
